# Excerpts of the DFT runs: Zn4Cu5Si2

Calculated with VASP (r²SCAN+rVV10).

Zn4Cu5Si2 is treated as an alloy, with no charges.

VASP, the last line of OSZICAR for every state that had DFT:
polymorph F1, state F1-1, 22 atoms: 1 F= -.20939352E+03 E0= -.20938573E+03  d E =-.155710E-01
    E0 / atoms = -209.38573 / 22 = -9.51753 eV
polymorph F2, state F2-1, 44 atoms: 1 F= -.41853992E+03 E0= -.41852092E+03  d E =-.379956E-01
    E0 / atoms = -418.52092 / 44 = -9.51184 eV
polymorph F2, state F2-42, 44 atoms: 1 F= -.41814546E+03 E0= -.41812606E+03  d E =-.388097E-01
    E0 / atoms = -418.12606 / 44 = -9.50286 eV
polymorph F1, state F1-259, 44 atoms: 1 F= -.41790943E+03 E0= -.41789107E+03  d E =-.367082E-01
    E0 / atoms = -417.89107 / 44 = -9.49752 eV
polymorph F2, state F2-92, 44 atoms: 1 F= -.41790395E+03 E0= -.41788458E+03  d E =-.387408E-01
    E0 / atoms = -417.88458 / 44 = -9.49738 eV
polymorph S1095, state S1095, 22 atoms: 1 F= -.20877008E+03 E0= -.20876160E+03  d E =-.169620E-01
    E0 / atoms = -208.76160 / 22 = -9.48916 eV
polymorph F1, state F1-433, 44 atoms: 1 F= -.41751995E+03 E0= -.41750012E+03  d E =-.396791E-01
    E0 / atoms = -417.50012 / 44 = -9.48864 eV
polymorph F2, state F2-177, 44 atoms: 1 F= -.41724392E+03 E0= -.41722100E+03  d E =-.458455E-01
    E0 / atoms = -417.22100 / 44 = -9.48230 eV
polymorph F1, state F1-626, 44 atoms: 1 F= -.41712093E+03 E0= -.41710175E+03  d E =-.383509E-01
    E0 / atoms = -417.10175 / 44 = -9.47959 eV
polymorph F2, state F2-227, 44 atoms: 1 F= -.41687486E+03 E0= -.41685087E+03  d E =-.479866E-01
    E0 / atoms = -416.85087 / 44 = -9.47388 eV
polymorph F1, state F1-747, 44 atoms: 1 F= -.41682226E+03 E0= -.41679626E+03  d E =-.519907E-01
    E0 / atoms = -416.79626 / 44 = -9.47264 eV
polymorph F1, state F1-1130, 44 atoms: 1 F= -.41633861E+03 E0= -.41631404E+03  d E =-.491382E-01
    E0 / atoms = -416.31404 / 44 = -9.46168 eV
polymorph F2, state F2-370, 44 atoms: 1 F= -.41617181E+03 E0= -.41614985E+03  d E =-.439096E-01
    E0 / atoms = -416.14985 / 44 = -9.45795 eV
polymorph F1, state F1-SQS, 44 atoms: 1 F= -.41432628E+03 E0= -.41430088E+03  d E =-.508108E-01
    E0 / atoms = -414.30088 / 44 = -9.41593 eV

VASP's OSZICAR for state F1-1:
       N       E                     dE             d eps       ncg     rms          rms(c)
DAV:   1    -0.211595323273E+03   -0.21160E+03   -0.16760E+01 28288   0.363E+01    0.165E+01
DAV:   2    -0.210639758837E+03    0.95556E+00   -0.23753E+01 25248   0.675E+01    0.124E+01
DAV:   3    -0.209365582948E+03    0.12742E+01   -0.53613E+00 24116   0.357E+01    0.191E+00
DAV:   4    -0.209390445096E+03   -0.24862E-01   -0.29732E-01 25120   0.915E+00    0.164E+00
DAV:   5    -0.209394229398E+03   -0.37843E-02   -0.66774E-02 21158   0.410E+00    0.105E+00
DAV:   6    -0.209393322701E+03    0.90670E-03   -0.23327E-02 22712   0.259E+00    0.231E-01
DAV:   7    -0.209393438006E+03   -0.11530E-03   -0.94009E-03 24422   0.157E+00    0.164E-01
DAV:   8    -0.209393506335E+03   -0.68329E-04   -0.11243E-03 23128   0.427E-01    0.151E-01
DAV:   9    -0.209393499100E+03    0.72350E-05   -0.22247E-04 24328   0.205E-01    0.864E-02
DAV:  10    -0.209393509464E+03   -0.10364E-04   -0.65326E-05 21432   0.201E-01    0.202E-02
DAV:  11    -0.209393518423E+03   -0.89598E-05   -0.44452E-05 15576   0.160E-01    0.158E-02
DAV:  12    -0.209393518062E+03    0.36105E-06   -0.68162E-06  9472   0.402E-02
   1 F= -.20939352E+03 E0= -.20938573E+03  d E =-.155710E-01

VASP's OUTCAR for state F1-1, positions and forces, with the atoms in the order Si Si Si Si Cu Cu Cu Cu Cu Cu Cu Cu Cu Cu Zn Zn Zn Zn Zn Zn Zn Zn:
 POSITION                                       TOTAL-FORCE (eV/Angst)
 -----------------------------------------------------------------------------------
     -4.40841     -2.79272     -2.80283         0.011063      0.000000      0.056376
     -1.31947      0.00000     -2.94567        -0.008483      0.000000      0.062430
     -4.50454      0.00000     -5.60704         0.008483      0.000000     -0.062430
     -1.41560     -2.79272     -5.74988        -0.011063      0.000000     -0.056376
     -2.79740     -4.17770     -1.71098         0.003125      0.005491     -0.036833
     -2.91200     -1.41754     -4.27636         0.000000      0.025281      0.000000
     -3.02661     -1.40774     -6.84173        -0.003125     -0.005491      0.036833
     -5.75079     -1.40918     -7.18217        -0.013816     -0.004760     -0.001521
     -0.07322     -4.17626     -1.37054         0.013816      0.004760      0.001521
     -0.07322     -1.40918     -1.37054         0.013816     -0.004760      0.001521
     -2.79740     -1.40774     -1.71098         0.003125     -0.005491     -0.036833
     -5.75079     -4.17626     -7.18217        -0.013816      0.004760     -0.001521
     -3.02661     -4.17770     -6.84173        -0.003125      0.005491      0.036833
     -2.91200     -4.16790     -4.27636         0.000000     -0.025281      0.000000
     -4.77669     -2.79272     -5.32003         0.011238      0.000000     -0.058744
     -1.21060      0.00000     -5.52581        -0.012678      0.000000     -0.069264
     -1.04732     -2.79272     -3.23268        -0.011238      0.000000      0.058744
     -4.61341      0.00000     -3.02690         0.012678      0.000000      0.069264
     -1.60307     -2.79272     -8.46880         0.016026      0.000000     -0.017494
     -4.22617      0.00000     -0.07352        -0.027390      0.000000     -0.038678
     -4.22094     -2.79272     -0.08391        -0.016026      0.000000      0.017494
     -1.59784      0.00000     -8.47919         0.027390      0.000000      0.038678
 -----------------------------------------------------------------------------------
    total drift:                               -0.000000     -0.000000      0.000000
